# A shear to the peak of the stress for S1: Rb2Sr2AsN

Its self-consistent runs, the preliminary ones and those for corrections included. Energies and band edges depend on the cutoff and k-points, and different programs and functionals share no zero. A gap that is reported also takes in k-points off these meshes
| Program | Functional | Cutoff (eV) | Cell | Å³/atom | k-points | Energy (eV) | Band edges on its mesh (eV) | Pressure (GPa) | Largest force (eV/Å) |
| --- | --- | --- | --- | --- | --- | --- | --- | --- | --- |
| Our DFT code | r2scan+rvv10 | 500 | Rb4Sr4As2N2 | 33.803 | 18 | −37824.18835 | 5.6046 5.7982 | −0.002 | 0.0060 |
| Our DFT code | r2scan+rvv10 | 500 | Rb4Sr4As2N2 | 33.803 | 36 | −37824.18912 | 5.6269 5.7982 | −0.001 | 0.0061 |
| Our DFT code | r2scan+rvv10 | 500 | Rb4Sr4As2N2 | 33.803 | 32 | −37824.18861 | 5.6136 5.7905 | 0.023 | 0.0010 |
| Our DFT code | r2scan+rvv10 | 500 | Rb4Sr4As2N2 | 34.141 | 32 | −37824.18315 | 5.5255 5.6925 | −0.190 | 0.0009 |
| Our DFT code | r2scan+rvv10 | 500 | Rb4Sr4As2N2 | 34.141 | 32 | −37824.18372 | 5.5249 5.7016 | −0.250 | 0.0007 |
| Our DFT code | r2scan+rvv10 | 500 | Rb4Sr4As2N2 | 34.141 | 32 | −37824.18606 | 5.5276 5.6935 | −0.146 | 0.0006 |
| Our DFT code | r2scan+rvv10 | 500 | Rb4Sr4As2N2 | 33.837 | 32 | −37824.18874 | 5.6054 5.7815 | 0.001 | 0.0012 |
| Our DFT code | r2scan+rvv10 | 500 | Rb4Sr4As2N2 | 33.938 | 32 | −37824.18359 | 5.5845 5.7415 | −0.030 | 0.0018 |
| Our DFT code | r2scan+rvv10 | 500 | Rb4Sr4As2N2 | 33.891 | 32 | −37824.18367 | 5.5967 5.7547 | 0.000 | 0.0010 |
| Our DFT code | r2scan+rvv10 | 500 | Rb4Sr4As2N2 | 33.962 | 32 | −37824.16619 | 5.5809 5.7424 | −0.064 | 0.0006 |
| Our DFT code | r2scan+rvv10 | 500 | Rb4Sr4As2N2 | 33.805 | 32 | −37824.16680 | 5.6207 5.7879 | 0.010 | 0.0015 |
| Our DFT code | r2scan+rvv10 | 500 | Rb4Sr4As2N2 | 33.828 | 32 | −37824.16683 | 5.6148 5.7811 | 0.001 | 0.0006 |
| Our DFT code | r2scan+rvv10 | 500 | Rb4Sr4As2N2 | 33.763 | 32 | −37824.13485 | 5.6299 5.8264 | −0.056 | 0.0006 |
| Our DFT code | r2scan+rvv10 | 500 | Rb4Sr4As2N2 | 33.621 | 32 | −37824.13547 | 5.6653 5.8688 | 0.009 | 0.0017 |
| Our DFT code | r2scan+rvv10 | 500 | Rb4Sr4As2N2 | 33.638 | 32 | −37824.13550 | 5.6601 5.8640 | 0.003 | 0.0020 |
| Our DFT code | r2scan+rvv10 | 500 | Rb4Sr4As2N2 | 33.447 | 32 | −37824.08490 | 5.7049 5.9573 | −0.035 | 0.0006 |
| Our DFT code | r2scan+rvv10 | 500 | Rb4Sr4As2N2 | 33.299 | 32 | −37824.08487 | 5.7413 6.0051 | 0.030 | 0.0016 |
| Our DFT code | r2scan+rvv10 | 500 | Rb4Sr4As2N2 | 33.360 | 32 | −37824.08528 | 5.7255 5.9848 | 0.002 | 0.0008 |
| Our DFT code | r2scan+rvv10 | 500 | Rb4Sr4As2N2 | 33.080 | 32 | −37824.01045 | 5.7892 6.1125 | −0.013 | 0.0010 |
| Our DFT code | r2scan+rvv10 | 500 | Rb4Sr4As2N2 | 33.028 | 32 | −37824.01062 | 5.8010 6.1307 | 0.004 | 0.0006 |
| Our DFT code | r2scan+rvv10 | 500 | Rb4Sr4As2N2 | 32.691 | 32 | −37823.90454 | 5.9040 6.2817 | 0.020 | 0.0004 |
| Our DFT code | r2scan+rvv10 | 500 | Rb4Sr4As2N2 | 32.708 | 32 | −37823.90492 | 5.8979 6.2778 | −0.003 | 0.0016 |
| Our DFT code | r2scan+rvv10 | 500 | Rb4Sr4As2N2 | 32.381 | 32 | −37823.76186 | 5.9977 6.4239 | 0.050 | 0.0007 |
| Our DFT code | r2scan+rvv10 | 500 | Rb4Sr4As2N2 | 32.446 | 32 | −37823.76069 | 5.9793 6.4018 | 0.004 | 0.0014 |
| Our DFT code | r2scan+rvv10 | 500 | Rb4Sr4As2N2 | 32.177 | 32 | −37823.59177 | 6.0911 6.4897 | 0.260 | 0.0014 |
| Our DFT code | r2scan+rvv10 | 500 | Rb4Sr4As2N2 | 32.651 | 32 | −37823.60131 | 5.9654 6.3190 | −0.005 | 0.0015 |
| Our DFT code | r2scan+rvv10 | 500 | Rb4Sr4As2N2 | 32.664 | 32 | −37823.60080 | 5.9632 6.3121 | −0.000 | 0.0013 |
| Our DFT code | r2scan+rvv10 | 500 | Rb4Sr4As2N2 | 32.578 | 32 | −37823.83758 | 5.9364 6.3409 | −0.013 | 0.0014 |
| Our DFT code | r2scan+rvv10 | 500 | Rb4Sr4As2N2 | 32.559 | 32 | −37823.83790 | 5.9425 6.3472 | −0.001 | 0.0022 |
| Our DFT code | r2scan+rvv10 | 500 | Rb4Sr4As2N2 | 32.555 | 32 | −37823.67914 | 5.9684 6.3653 | −0.046 | 0.0008 |
| Our DFT code | r2scan+rvv10 | 500 | Rb4Sr4As2N2 | 32.460 | 32 | −37823.67654 | 5.9934 6.3984 | 0.011 | 0.0008 |
| Our DFT code | r2scan+rvv10 | 500 | Rb4Sr4As2N2 | 32.474 | 32 | −37823.67728 | 5.9884 6.3936 | 0.002 | 0.0019 |
| Our DFT code | r2scan+rvv10 | 500 | Rb4Sr4As2N2 | 32.569 | 32 | −37823.63837 | 5.9765 6.3546 | −0.008 | 0.0008 |
| Our DFT code | r2scan+rvv10 | 500 | Rb4Sr4As2N2 | 32.551 | 32 | −37823.63772 | 5.9809 6.3606 | 0.003 | 0.0007 |
